# A pull to the peak of the stress for S5: BeCr2Pt2F12

Its self-consistent runs, the preliminary ones and those for corrections included. Energies and band edges depend on the cutoff and k-points, and different programs and functionals share no zero. A gap that is reported also takes in k-points off these meshes
| Program | Functional | Cutoff (eV) | Cell | Å³/atom | k-points | Energy (eV) | Band edges on its mesh (eV) | Pressure (GPa) | Largest force (eV/Å) |
| --- | --- | --- | --- | --- | --- | --- | --- | --- | --- |
| Our DFT code | r2scan+rvv10 (spin) | 500 | Be2Pt4Cr4F24 | 12.212 | 13 | −83288.09182 | 5.8582 7.8373 | −0.346 | 0.0496 |
| Our DFT code | r2scan+rvv10 (spin) | 500 | Be2Pt4Cr4F24 | 12.180 | 13 | −83288.09550 | 5.8970 7.8790 | 0.007 | 0.0055 |
| Our DFT code | r2scan+rvv10 (spin) | 500 | Be2Pt4Cr4F24 | 12.180 | 61 | −83288.09557 | 5.8971 7.8707 | 0.007 | 0.0055 |
| Our DFT code | r2scan+rvv10 (spin) | 500 | Be2Pt4Cr4F24 | 12.233 | 20 | −83288.07356 | 5.8220 7.7691 | −0.437 | 0.0015 |
| Our DFT code | r2scan+rvv10 (spin) | 500 | Be2Pt4Cr4F24 | 12.356 | 20 | −83288.06589 | 5.6887 7.6217 | −0.935 | 0.0010 |
| Our DFT code | r2scan+rvv10 (spin) | 500 | Be2Pt4Cr4F24 | 12.356 | 20 | −83288.06183 | 5.6848 7.5969 | −1.100 | 0.0010 |
| Our DFT code | r2scan+rvv10 (spin) | 500 | Be2Pt4Cr4F24 | 12.233 | 20 | −83288.06708 | 5.8310 7.7728 | −0.420 | 0.0017 |
| Our DFT code | r2scan+rvv10 (spin) | 500 | Be2Pt4Cr4F24 | 12.233 | 20 | −83288.06613 | 5.8291 7.7690 | −0.433 | 0.0021 |
| Our DFT code | r2scan+rvv10 (spin) | 500 | Be2Pt4Cr4F24 | 12.233 | 20 | −83288.06658 | 5.8275 7.7692 | −0.440 | 0.0018 |
| Our DFT code | r2scan+rvv10 (spin) | 500 | Be2Pt4Cr4F24 | 12.258 | 20 | −83288.07400 | 5.7955 7.7369 | −0.560 | 0.0010 |
| Our DFT code | r2scan+rvv10 (spin) | 500 | Be2Pt4Cr4F24 | 12.486 | 20 | −83287.77893 | 5.5142 7.3489 | −1.971 | 0.0018 |
| Our DFT code | r2scan+rvv10 (spin) | 500 | Be2Pt4Cr4F24 | 12.481 | 20 | −83287.77948 | 5.5217 7.3552 | −1.954 | 0.0003 |
| Our DFT code | r2scan+rvv10 (spin) | 500 | Be2Pt4Cr4F24 | 12.766 | 20 | −83286.98070 | 5.1982 6.8444 | −3.255 | 0.0121 |
| Our DFT code | r2scan+rvv10 (spin) | 500 | Be2Pt4Cr4F24 | 12.759 | 20 | −83286.98120 | 5.2062 6.8529 | −3.209 | 0.0074 |
| Our DFT code | r2scan+rvv10 (spin) | 500 | Be2Pt4Cr4F24 | 13.023 | 20 | −83286.03075 | 4.9507 6.7091 | −2.801 | 0.0067 |
| Our DFT code | r2scan+rvv10 (spin) | 500 | Be2Pt4Cr4F24 | 13.042 | 20 | −83286.03105 | 4.9330 6.6866 | −2.912 | 0.0096 |
| Our DFT code | r2scan+rvv10 (spin) | 500 | Be2Pt4Cr4F24 | 12.622 | 20 | −83287.42806 | 5.3599 7.0987 | −2.638 | 0.0124 |
| Our DFT code | r2scan+rvv10 (spin) | 500 | Be2Pt4Cr4F24 | 12.902 | 20 | −83286.48544 | 5.0608 6.7299 | −3.205 | 0.0013 |
| Our DFT code | r2scan+rvv10 (spin) | 500 | Be2Pt4Cr4F24 | 12.691 | 20 | −83287.21510 | 5.2826 6.9725 | −2.961 | 0.0080 |
